# A swap for S1: NaCr3Cl8O

Its self-consistent runs, the preliminary ones and those for corrections included. Energies and band edges depend on the cutoff and k-points, and different programs and functionals share no zero. A gap that is reported also takes in k-points off these meshes
| Program | Functional | Cutoff (eV) | Cell | Å³/atom | k-points | Energy (eV) | Band edges on its mesh (eV) | Pressure (GPa) | Largest force (eV/Å) |
| --- | --- | --- | --- | --- | --- | --- | --- | --- | --- |
| Our DFT code | r2scan+rvv10 (spin) | 500 | Na2Cr6O2Cl16 | 20.664 | 13 | −41768.52493 | 4.3671 6.1141 | −0.105 | 0.2506 |
| Our DFT code | r2scan+rvv10 (spin) | 500 | Na2Cr6O2Cl16 | 20.669 | 13 | −41768.53116 | 4.3636 6.1205 | 0.003 | 0.0056 |
| Our DFT code | r2scan+rvv10 (spin) | 500 | Na2Cr6O2Cl16 | 20.669 | 38 | −41768.53120 | 4.3667 6.1108 | 0.003 | 0.0056 |
| Our DFT code | r2scan+rvv10 (spin) | 500 | Na8Cr24O8Cl64 | 20.669 | 3 | −167071.82140 | 4.4749 5.1533 | 0.362 | 0.0172 |
| Our DFT code | r2scan+rvv10 (spin) | 500 | Na8Cr24O8Cl64 | 20.669 | 3 | −167071.83511 | 4.4777 5.2094 | 0.386 | 0.6371 |
| Our DFT code | r2scan+rvv10 (spin) | 500 | Na8Cr24O8Cl64 | 20.669 | 3 | −167071.90084 | 4.4826 5.0770 | 0.351 | 0.0149 |
| Our DFT code | r2scan+rvv10 (spin) | 500 | Na2Cr6O2Cl16 | 20.669 | 9 | −41768.53112 | 4.3635 6.1345 | 0.003 | 0.0056 |
| Our DFT code | r2scan+rvv10 (spin) | 500 | Na2Cr6O2Cl16 | 20.669 | 38 | −41768.53120 | 4.3667 6.1108 |  |  |
| Our DFT code | r2scan+rvv10 (spin) | 500 | Na8Cr24O8Cl64 | 20.669 | 3 | −167071.81019 |  | 0.403 | 0.0151 |
| Our DFT code | r2scan+rvv10 (spin) | 500 | Na8Cr24O8Cl64 | 20.669 | 3 | −167071.84550 |  | 0.395 | 0.4237 |
| Our DFT code | r2scan+rvv10 (spin) | 500 | Na8Cr24O8Cl64 | 20.669 | 3 | −167071.86039 |  | 0.395 | 0.0171 |
| Our DFT code | r2scan+rvv10 (spin) | 500 | Na8Cr24O8Cl64 | 20.669 | 3 | −167071.82113 | 4.4743 5.1638 | 0.366 | 0.0262 |
| Our DFT code | r2scan+rvv10 (spin) | 500 | Na8Cr24O8Cl64 | 20.669 | 3 | −167071.83117 | 4.4771 5.2198 | 0.390 | 0.6618 |
| Our DFT code | r2scan+rvv10 (spin) | 500 | Na8Cr24O8Cl64 | 20.669 | 3 | −167071.90090 | 4.4831 5.0726 | 0.348 | 0.0173 |
| Our DFT code | r2scan+rvv10 (spin) | 500 | Na2Cr6O2Cl16 | 20.669 | 26 | −41768.53120 | 4.3635 6.1063 | 0.003 | 0.0056 |
| Our DFT code | r2scan+rvv10 (spin) | 500 | Na8Cr24O8Cl64 | 20.669 | 7 | −167071.90126 | 4.4843 5.0731 | 0.348 | 0.0172 |
| Our DFT code | r2scan+rvv10 (spin) | 500 | Na8Cr24O8Cl64 | 20.669 | 7 | −167071.86075 |  | 0.395 | 0.0170 |
| Our DFT code | r2scan+rvv10 (spin) | 500 | Na8Cr24O8Cl64 | 20.669 | 3 | −167074.12434 | 4.3647 6.1336 | −0.000 | 0.0077 |

Further known sources of error: forms, sites, paths or phases that the search missed.
